# Phonons of S1250 in DFT: BaSrMo3PbO9

Calculated with VASP (r²SCAN+rVV10) and phonopy.

## The displacements

| Run | Atom | Displacement (Å) | Energy above the undisplaced cell (meV) | Restoring force over displacement (eV/Å²) | Electronic steps |
| --- | --- | --- | --- | --- | --- |
| 1 | O 1 | −0.0160 −0.0120 −0.0000 | 2.27 | 7.752 | 27 |
| 2 | O 1 | −0.0160 0.0120 −0.0000 | 1.33 | 8.182 | 27 |
| 3 | O 1 | 0.0003 0.0112 −0.0165 | 2.20 | 17.456 | 28 |
| 4 | O 5 | −0.0160 −0.0120 −0.0000 | 2.27 | 10.687 | 27 |
| 5 | O 5 | −0.0160 0.0120 −0.0000 | 2.55 | 10.947 | 27 |
| 6 | O 5 | 0.0003 0.0112 −0.0165 | 3.57 | 12.862 | 27 |
| 7 | O 13 | −0.0160 −0.0120 −0.0000 | 4.02 | 18.200 | 27 |
| 8 | O 13 | 0.0003 0.0112 −0.0165 | 1.23 | 6.623 | 27 |
| 9 | O 17 | −0.0160 −0.0120 −0.0000 | 2.96 | 13.329 | 27 |
| 10 | O 17 | 0.0003 0.0112 −0.0165 | 1.11 | 7.160 | 29 |
| 11 | O 25 | −0.0160 −0.0120 −0.0000 | 1.10 | 6.140 | 27 |
| 12 | O 25 | −0.0160 0.0120 −0.0000 | 1.86 | 7.638 | 27 |
| 13 | O 25 | 0.0003 0.0112 −0.0165 | 3.44 | 12.704 | 27 |
| 14 | O 29 | −0.0160 −0.0120 −0.0000 | 3.40 | 16.293 | 26 |
| 15 | O 29 | 0.0003 0.0112 −0.0165 | 1.38 | 7.443 | 28 |
| 16 | Sr 37 | −0.0160 −0.0120 −0.0000 | 1.03 | 4.223 | 27 |
| 17 | Sr 37 | 0.0003 0.0112 −0.0165 | 1.59 | 5.912 | 29 |
| 18 | Mo 41 | −0.0160 −0.0120 −0.0000 | 5.73 | 28.238 | 27 |
| 19 | Mo 41 | 0.0003 0.0112 −0.0165 | 5.51 | 23.817 | 27 |
| 20 | Mo 45 | −0.0160 −0.0120 −0.0000 | 5.86 | 29.194 | 27 |
| 21 | Mo 45 | 0.0003 0.0112 −0.0165 | 4.39 | 25.971 | 27 |
| 22 | Mo 49 | −0.0160 −0.0120 −0.0000 | 5.65 | 26.952 | 27 |
| 23 | Mo 49 | 0.0003 0.0112 −0.0165 | 6.29 | 25.409 | 27 |
| 24 | Ba 53 | −0.0160 −0.0120 −0.0000 | 1.59 | 7.100 | 27 |
| 25 | Ba 53 | 0.0003 0.0112 −0.0165 | 1.79 | 6.699 | 27 |
| 26 | Pb 57 | −0.0160 −0.0120 −0.0000 | 1.25 | 6.281 | 27 |
| 27 | Pb 57 | 0.0003 0.0112 −0.0165 | 1.18 | 7.292 | 27 |
| 28 | O 1 | 0.0160 0.0120 0.0000 | 1.18 | 7.678 | 27 |
| 29 | O 1 | 0.0160 −0.0120 0.0000 | 2.31 | 8.209 | 26 |
| 30 | O 1 | −0.0003 −0.0112 0.0165 | 5.15 | 17.436 | 27 |
| 31 | O 5 | 0.0160 0.0120 0.0000 | 2.32 | 10.564 | 27 |
| 32 | O 5 | 0.0160 −0.0120 0.0000 | 2.19 | 11.040 | 28 |
| 33 | O 5 | −0.0003 −0.0112 0.0165 | 2.07 | 13.700 | 27 |
| 34 | O 13 | 0.0160 0.0120 0.0000 | 3.65 | 18.257 | 27 |
| 35 | O 13 | −0.0003 −0.0112 0.0165 | 1.79 | 6.681 | 28 |
| 36 | O 17 | 0.0160 0.0120 0.0000 | 2.74 | 13.473 | 27 |
| 37 | O 17 | −0.0003 −0.0112 0.0165 | 2.10 | 7.040 | 27 |
| 38 | O 25 | 0.0160 0.0120 0.0000 | 1.72 | 6.204 | 27 |
| 39 | O 25 | 0.0160 −0.0120 0.0000 | 1.58 | 7.784 | 27 |
| 40 | O 25 | −0.0003 −0.0112 0.0165 | 1.99 | 12.762 | 27 |
| 41 | O 29 | 0.0160 0.0120 0.0000 | 3.46 | 16.204 | 27 |
| 43 | Sr 37 | 0.0160 0.0120 0.0000 | 1.02 | 4.283 | 28 |
| 44 | Sr 37 | −0.0003 −0.0112 0.0165 | 1.12 | 5.864 | 27 |
| 45 | Mo 41 | 0.0160 0.0120 0.0000 | 5.95 | 28.189 | 27 |
| 46 | Mo 41 | −0.0003 −0.0112 0.0165 | 4.46 | 24.195 | 27 |
| 47 | Mo 45 | 0.0160 0.0120 0.0000 | 6.19 | 29.163 | 28 |
| 48 | Mo 45 | −0.0003 −0.0112 0.0165 | 6.50 | 26.544 | 27 |
| 49 | Mo 49 | 0.0160 0.0120 0.0000 | 5.46 | 26.947 | 27 |
| 50 | Mo 49 | −0.0003 −0.0112 0.0165 | 4.16 | 24.931 | 27 |
| 51 | Ba 53 | 0.0160 0.0120 0.0000 | 1.60 | 7.105 | 27 |
| 52 | Ba 53 | −0.0003 −0.0112 0.0165 | 1.24 | 6.671 | 27 |
| 53 | Pb 57 | 0.0160 0.0120 0.0000 | 1.53 | 5.866 | 27 |
| 54 | Pb 57 | −0.0003 −0.0112 0.0165 | 2.14 | 7.539 | 27 |

## The run that the report quotes

```
DAV:  21    -0.107946675392E+04   -0.10306E-02   -0.36646E-03 60408   0.118E-01    0.859E-02
DAV:  22    -0.107946717671E+04   -0.42279E-03   -0.22451E-03 59016   0.979E-02    0.629E-02
DAV:  23    -0.107946737581E+04   -0.19910E-03   -0.52910E-04 59776   0.591E-02    0.395E-02
DAV:  24    -0.107946740962E+04   -0.33808E-04   -0.70341E-05 56848   0.284E-02    0.301E-02
DAV:  25    -0.107946741822E+04   -0.85959E-05   -0.14750E-05 35744   0.150E-02    0.123E-02
DAV:  26    -0.107946742298E+04   -0.47617E-05   -0.74837E-06 34128   0.102E-02    0.592E-03
DAV:  27    -0.107946742320E+04   -0.21810E-06   -0.17082E-06 26856   0.812E-03
   1 F= -.10794674E+04 E0= -.10794446E+04  d E =-.455879E-01  mag=     8.2020
```

```
  FREE ENERGIE OF THE ION-ELECTRON SYSTEM (eV)
  ---------------------------------------------------
  free  energy   TOTEN  =     -1079.46742320 eV

  energy  without entropy=    -1079.42183531  energy(sigma->0) =    -1079.44462925
 POSITION                                       TOTAL-FORCE (eV/Angst)
 -----------------------------------------------------------------------------------
     -4.04051      4.38262     -5.83999         0.002980      0.042547     -0.054782
     -7.92896     -1.43152     -5.84200         0.009095      0.037394     -0.051783
    -11.81741      4.38262     -5.84402        -0.029312     -0.004027     -0.033995
     -7.92896      4.38262     -5.84200         0.004893      0.038234     -0.055471
     -4.09722      4.47922     -3.10240        -0.001352     -0.006631      0.033588
     -7.98567     -1.33492     -3.10442         0.006271     -0.006873      0.032029
    -11.87412      4.47922     -3.10643         0.003534     -0.001906      0.026355
     -7.98567      4.47922     -3.10442         0.007470     -0.005712      0.034212
     -4.04051      1.43152     -5.83999        -0.033100     -0.087368     -0.079396
     -7.92896      7.24567     -5.84200         0.008544     -0.038935     -0.056292
    -11.81741      1.43152     -5.84402         0.003117     -0.033871     -0.054061
     -7.92896      1.43152     -5.84200         0.004891     -0.037245     -0.052603
    -13.75337      5.81414     -7.28985        -0.148514     -0.027966     -0.008166
     -9.86492      5.81414     -7.28783        -0.112315     -0.031896     -0.026946
     -5.97647      5.81414     -7.28582         0.014500      0.002105     -0.013567
     -2.08802      5.81414     -7.28380         0.016113      0.001825     -0.016496
     -6.09648      2.90707     -1.70105         0.007726      0.001430     -0.021916
     -9.98493     -2.90707     -1.70307         0.004186      0.000457     -0.023525
     -6.09648     -2.90707     -1.70105         0.006187      0.000303     -0.025802
     -9.98493      2.90707     -1.70307         0.006912      0.000162     -0.028012
     -4.09722      1.33492     -3.10240         0.002125      0.010744      0.035798
     -7.98567      7.14907     -3.10442         0.007600      0.004727      0.034976
    -11.87412      1.33492     -3.10643         0.000250      0.012154      0.028732
     -7.98567      1.33492     -3.10442         0.006038      0.006001      0.031860
     -4.13099      1.43373     -0.26346        -0.004189     -0.016739      0.034982
     -8.01944     -4.38041     -0.26547        -0.000165     -0.020097      0.032349
    -11.90789      1.43373     -0.26749        -0.024400     -0.058295      0.040950
     -8.01944      1.43373     -0.26547        -0.000001     -0.019530      0.033410
     -5.99963      2.90707     -4.46321        -0.003045      0.000732     -0.016189
     -2.11118      2.90707     -4.46119        -0.008356      0.001772     -0.013533
    -13.77653      2.90707     -4.46724        -0.005658      0.002163     -0.020992
     -9.88808      2.90707     -4.46522        -0.003551      0.001786     -0.019370
    -11.90789     -1.43373     -0.26749        -0.034016     -0.011797      0.031474
     -8.01944     -1.43373     -0.26547        -0.003894      0.019703      0.033171
     -4.13099     -1.43373     -0.26346        -0.004528      0.022570      0.031747
     -8.01944      4.38041     -0.26547         0.001587      0.019504      0.032889
     -5.91512     -0.00000     -4.59629        -0.006897      0.012149      0.045860
     -9.80357      5.81414     -4.59830        -0.007667      0.010315     -0.009785
     -5.91512      5.81414     -4.59629         0.000193     -0.000004      0.013857
     -9.80357      0.00000     -4.59830        -0.001075     -0.000321      0.016824
    -11.83231      5.80217     -7.28459         0.495230      0.271985      0.008392
     -7.92784      5.81414     -7.28256        -0.038799      0.007245      0.028949
     -4.03939      5.81414     -7.28055        -0.044376     -0.010161      0.025887
     -7.92784     -0.00000     -7.28256        -0.039872      0.007903      0.024708
     -4.04426      2.90707     -4.34602        -0.001328     -0.019879     -0.054230
     -0.15581      2.90707     -4.34401        -0.008790     -0.000674     -0.046163
    -11.82116      2.90707     -4.35005        -0.003368     -0.023018     -0.030517
     -7.93271      2.90707     -4.34804        -0.009425      0.002393     -0.045715
     -4.17139      2.90707     -1.85224         0.011186     -0.017945      0.037054
     -8.05984     -2.90707     -1.85426         0.004891      0.004797      0.053074
    -11.94829      2.90707     -1.85627         0.008598     -0.018708      0.067663
     -8.05984      2.90707     -1.85426         0.001348     -0.003624      0.052917
     -5.95411      2.90707     -7.36442         0.013399      0.006122      0.014548
     -9.84256      8.72122     -7.36644        -0.023712     -0.038509      0.014969
     -5.95411      8.72122     -7.36442        -0.024443     -0.043505      0.011837
     -9.84256      2.90707     -7.36644         0.013006      0.004058      0.013405
     -6.52990      0.00000     -1.43632        -0.010043     -0.001068     -0.028954
     -2.64145      0.00000     -1.43430        -0.007290     -0.001592     -0.026687
     -6.52990      5.81415     -1.43632        -0.022486      0.007427     -0.057353
    -10.41835      0.00000     -1.43833        -0.005907      0.027187      0.013836
 -----------------------------------------------------------------------------------
    total drift:                               -0.006251      0.001820     -0.002121
```

## Frequencies at the wave vectors that the supercell holds, in THz

(0.500, 0.000, 0.000): 1.57 1.92 2.35 2.58 2.95 3.09 3.54 3.66 3.85 3.93 4.18 4.44 4.72 5.27 6.35 6.71 6.87 7.15 7.32 7.65 7.71 8.11 8.83 9.13 9.54 9.85 10.09 10.30 10.59 10.78 11.81 11.97 12.11 12.36 12.66 12.74 13.59 14.28 14.92 15.32 16.39 17.16 18.72 19.68 19.89

(0.250, 0.500, 0.500): 1.64 2.02 2.43 2.69 2.94 3.00 3.26 3.44 4.04 4.08 4.58 5.50 5.58 5.87 6.24 6.70 6.98 7.29 7.44 8.00 8.04 8.59 9.06 9.40 9.40 9.72 9.84 10.03 10.62 10.99 11.53 11.80 12.20 12.80 12.88 13.80 14.07 14.58 16.78 17.20 17.48 18.13 19.26 19.93 20.77
